# A search for hops corrected by DFT for S1: ZnSb12O19

Its self-consistent runs. VASP's pressures are less well converged than its energies
| Program | Functional | Cutoff (eV) | Cell | Å³/atom | k-points | Energy (eV) | Pressure (GPa) | Largest force (eV/Å) |
| --- | --- | --- | --- | --- | --- | --- | --- | --- |
| VASP | r2scan+rvv10 (charge +2) | 600 | Zn3Sb24O38 | 16.572 | 1 | −952.41213 | −3.006 | 0.4181 |
| VASP | r2scan+rvv10 (charge +2) | 600 | Zn3Sb24O38 | 16.572 | 1 | −952.45372 | −2.667 | 0.0387 |
| VASP | r2scan+rvv10 (charge +2) | 600 | Zn3Sb24O38 | 16.572 | 1 | −952.16197 | −2.670 | 0.3052 |
| VASP | r2scan+rvv10 (charge +2) | 600 | Zn3Sb24O38 | 16.572 | 1 | −952.21440 | −2.451 | 0.0677 |
| VASP | r2scan+rvv10 (charge +2) | 600 | Zn3Sb24O38 | 16.572 | 1 | −952.26764 | −2.369 | 0.3276 |
| VASP | r2scan+rvv10 (charge +2) | 600 | Zn3Sb24O38 | 16.572 | 1 | −952.31525 | −2.203 | 0.0449 |
| VASP | r2scan+rvv10 (charge +2) | 600 | Zn3Sb24O38 | 16.572 | 1 | −951.69952 | −3.013 | 0.4106 |
| VASP | r2scan+rvv10 (charge +2) | 600 | Zn3Sb24O38 | 16.572 | 1 | −951.75675 | −2.646 | 0.1563 |
| VASP | r2scan+rvv10 (charge +2) | 600 | Zn3Sb24O38 | 16.572 | 1 | −950.48875 | −2.826 | 1.1394 |
| VASP | r2scan+rvv10 (charge +2) | 600 | Zn3Sb24O38 | 16.572 | 1 | −950.59405 | −2.715 | 0.4893 |
| VASP | r2scan+rvv10 (charge +2) | 600 | Zn3Sb24O38 | 16.572 | 1 | −950.64012 | −2.508 | 0.1035 |
| VASP | r2scan+rvv10 (charge +2) | 600 | Zn3Sb24O38 | 16.572 | 1 | −950.64954 | −2.539 | 0.3253 |
| VASP | r2scan+rvv10 (charge +2) | 600 | Zn3Sb24O38 | 16.572 | 1 | −951.13757 | −2.668 | 0.3415 |
| VASP | r2scan+rvv10 (charge +2) | 600 | Zn3Sb24O38 | 16.572 | 1 | −951.19303 | −2.404 | 0.1347 |
| VASP | r2scan+rvv10 (charge +2) | 600 | Zn3Sb24O38 | 16.572 | 1 | −951.14733 | −2.730 | 0.5975 |
| VASP | r2scan+rvv10 (charge +2) | 600 | Zn3Sb24O38 | 16.572 | 1 | −951.20338 | −2.436 | 0.2638 |
| VASP | r2scan+rvv10 (charge +2) | 600 | Zn3Sb24O38 | 16.572 | 1 | −951.19927 | −2.485 | 0.4143 |
